# Excerpts of the magnetic runs: Ba2AuF7

The nominal charges in Ba2AuF7 are Ba +2, Au +3 and F -1.

Starting structure, polymorph S5, as r²SCAN+rVV10 relaxed it
atoms  volume (Å³ an atom)
20     16.313

Our DFT code, linear response in r²SCAN+U, polymorph S5, in a first state, with U in = Au 4.0 eV, cell repeated 2×1×1
Crystal: 40 atoms, lattice volume = 652.520 Å³
Au (atom 18 and its equivalents): n₀ = 8.8569, χ₀ = -0.1183 eV⁻¹, χ = -0.0846 eV⁻¹, U = 3.364 eV
Au (atom 19 and its equivalents): n₀ = 8.8569, χ₀ = -0.1183 eV⁻¹, χ = -0.0846 eV⁻¹, U = 3.364 eV

U by element, polymorph S5. The U used comes from the state before the last search, as the mean over that element's sites, and the last column is how far it moves when recalculated in that search's lowest state
element  U used (eV)  from             change (eV)
Au       3.36         linear response  no usable value

Occupation-matrix control in r²SCAN+U, polymorph S5, Au with 8 electrons: 12 of 12 starts converged, and the lowest 12 end within 1 meV an ion of each other
above lowest (eV an ion)  gap (eV)  moments (μB)
0.0000                    2.52      Au -0.00,-0.00

Our DFT code, U-ramping in r²SCAN+U, polymorph S5 (some columns)
ramp step   1: up U = 0.0000 eV  F+E_penalty+E_count = -61541.42918871 eV  (n_scf = 20, accepted)
ramp step   2: up U = 0.2500 eV  F+E_penalty+E_count = -61541.26644213 eV  (n_scf = 8, accepted)
ramp step   3: up U = 0.5000 eV  F+E_penalty+E_count = -61541.10437125 eV  (n_scf = 8, accepted)
ramp step   4: up U = 1.0000 eV  F+E_penalty+E_count = -61540.78219376 eV  (n_scf = 9, accepted)
ramp step   5: up U = 1.5000 eV  F+E_penalty+E_count = -61540.46253398 eV  (n_scf = 9, accepted)
ramp step   6: up U = 2.2500 eV  F+E_penalty+E_count = -61539.98751063 eV  (n_scf = 9, accepted)
ramp step   7: up U = 3.0000 eV  F+E_penalty+E_count = -61539.51751742 eV  (n_scf = 9, accepted)
ramp step   8: up U = 3.3600 eV  F+E_penalty+E_count = -61539.29360450 eV  (n_scf = 8, accepted)

The routes to the ground state at that U, polymorph S5. Each is named for its start, which the run is free to leave. The fillings tried have the nominal charge's count of electrons, or one within an electron of it. Where none of them beat the state that the search began with, an element's lowest filling is that state's
route                          E (eV)       gap (eV)  moments (μB)
lowest of all                  -61539.2936  2.518     Au -0.00,-0.00
each element's lowest filling  -61539.2936  2.518     Au +0.00,+0.00
Our code's search              -61539.2936  2.518     Au +0.00,+0.00
U-ramping                      -61539.2936  2.518     Au +0.00,+0.00

Starting structure, polymorph S19, as r²SCAN+rVV10 relaxed it
atoms  volume (Å³ an atom)
30     16.407

Our DFT code, linear response in r²SCAN+U, polymorph S19, in a first state, with U in = Au 4.0 eV, cell repeated 2×1×1
Crystal: 60 atoms, lattice volume = 984.438 Å³
Au (atom 27 and its equivalents): n₀ = 8.8556, χ₀ = -0.1182 eV⁻¹, χ = -0.0846 eV⁻¹, U = 3.362 eV
Au (atom 28 and its equivalents): n₀ = 8.8566, χ₀ = -0.1184 eV⁻¹, χ = -0.0846 eV⁻¹, U = 3.371 eV

U by element, polymorph S19. The U used comes from the state before the last search, as the mean over that element's sites, and the last column is how far it moves when recalculated in that search's lowest state
element  U used (eV)  from             change (eV)
Au       3.37         linear response  no usable value

Occupation-matrix control in r²SCAN+U, polymorph S19, Au with 8 electrons: 12 of 12 starts converged, and the lowest 12 end within 1 meV an ion of each other
above lowest (eV an ion)  gap (eV)  moments (μB)
0.0000                    2.53      Au |m| 0.00 to 0.00

Our DFT code, U-ramping in r²SCAN+U, polymorph S19 (some columns)
ramp step   1: up U = 0.0000 eV  F+E_penalty+E_count = -92312.04427013 eV  (n_scf = 20, accepted)
ramp step   2: up U = 0.2500 eV  F+E_penalty+E_count = -92311.79973893 eV  (n_scf = 8, accepted)
ramp step   3: up U = 0.5000 eV  F+E_penalty+E_count = -92311.55621976 eV  (n_scf = 8, accepted)
ramp step   4: up U = 1.0000 eV  F+E_penalty+E_count = -92311.07212505 eV  (n_scf = 9, accepted)
ramp step   5: up U = 1.5000 eV  F+E_penalty+E_count = -92310.59180576 eV  (n_scf = 9, accepted)
ramp step   6: up U = 2.2500 eV  F+E_penalty+E_count = -92309.87802993 eV  (n_scf = 9, accepted)
ramp step   7: up U = 3.0000 eV  F+E_penalty+E_count = -92309.17181022 eV  (n_scf = 9, accepted)
ramp step   8: up U = 3.3700 eV  F+E_penalty+E_count = -92308.82603283 eV  (n_scf = 9, accepted)

The routes to the ground state at that U, polymorph S19. Each is named for its start, which the run is free to leave. The fillings tried have the nominal charge's count of electrons, or one within an electron of it. Where none of them beat the state that the search began with, an element's lowest filling is that state's
route                          E (eV)        gap (eV)  moments (μB)
lowest of all                  -92308.82603  2.532     Au -0.00,+0.00,+0.00
each element's lowest filling  -92308.82603  2.533     Au +0.00,+0.00,+0.00
Our code's search              -92308.82603  2.532     Au +0.00,+0.00,+0.00
U-ramping                      -92308.82603  2.532     Au -0.00,+0.00,+0.00

Starting structure, polymorph S2, as r²SCAN+rVV10 relaxed it
atoms  volume (Å³ an atom)
20     16.207

Our DFT code, linear response in r²SCAN+U, polymorph S2, in a first state, with U in = Au 4.0 eV, cell repeated 2×1×1
Crystal: 40 atoms, lattice volume = 648.290 Å³
Au (atom 18 and its equivalents): n₀ = 8.8646, χ₀ = -0.1172 eV⁻¹, χ = -0.0841 eV⁻¹, U = 3.363 eV
Au (atom 19 and its equivalents): n₀ = 8.8504, χ₀ = -0.1169 eV⁻¹, χ = -0.0839 eV⁻¹, U = 3.358 eV

U by element, polymorph S2. The U used comes from the state before the last search, as the mean over that element's sites, and the last column is how far it moves when recalculated in that search's lowest state
element  U used (eV)  from             change (eV)
Au       3.36         linear response  no usable value

Occupation-matrix control in r²SCAN+U, polymorph S2, Au with 8 electrons: 12 of 12 starts converged, and the lowest 12 end within 1 meV an ion of each other
above lowest (eV an ion)  gap (eV)  moments (μB)
0.0000                    2.15      Au +0.00,-0.00

Our DFT code, U-ramping in r²SCAN+U, polymorph S2 (some columns)
ramp step   1: up U = 0.0000 eV  F+E_penalty+E_count = -61541.54126870 eV  (n_scf = 20, accepted)
ramp step   2: up U = 0.2500 eV  F+E_penalty+E_count = -61541.37901295 eV  (n_scf = 8, accepted)
ramp step   3: up U = 0.5000 eV  F+E_penalty+E_count = -61541.21740913 eV  (n_scf = 8, accepted)
ramp step   4: up U = 1.0000 eV  F+E_penalty+E_count = -61540.89609992 eV  (n_scf = 9, accepted)
ramp step   5: up U = 1.5000 eV  F+E_penalty+E_count = -61540.57722885 eV  (n_scf = 9, accepted)
ramp step   6: up U = 2.2500 eV  F+E_penalty+E_count = -61540.10325844 eV  (n_scf = 9, accepted)
ramp step   7: up U = 3.0000 eV  F+E_penalty+E_count = -61539.63418447 eV  (n_scf = 9, accepted)
ramp step   8: up U = 3.3600 eV  F+E_penalty+E_count = -61539.41067173 eV  (n_scf = 8, accepted)

The routes to the ground state at that U, polymorph S2. Each is named for its start, which the run is free to leave. The fillings tried have the nominal charge's count of electrons, or one within an electron of it. Where none of them beat the state that the search began with, an element's lowest filling is that state's
route                          E (eV)        gap (eV)  moments (μB)
lowest of all                  -61539.41067  2.152     Au +0.00,-0.00
each element's lowest filling  -61539.41067  2.153     Au +0.00,+0.00
Our code's search              -61539.41067  2.152     Au +0.00,+0.00
U-ramping                      -61539.41067  2.152     Au +0.00,-0.00

Starting structure, polymorph S3, as r²SCAN+rVV10 relaxed it
atoms  volume (Å³ an atom)
60     16.308

Our DFT code, linear response in r²SCAN+U, polymorph S3, in a first state, with U in = Au 4.0 eV, cell repeated 1×1×1
Crystal: 60 atoms, lattice volume = 978.501 Å³
Au (atom 54 and its equivalents): n₀ = 8.8573, χ₀ = -0.1168 eV⁻¹, χ = -0.0839 eV⁻¹, U = 3.364 eV
Au (atom 55 and its equivalents): n₀ = 8.8576, χ₀ = -0.1168 eV⁻¹, χ = -0.0839 eV⁻¹, U = 3.363 eV
Au (atom 56 and its equivalents): n₀ = 8.8513, χ₀ = -0.1173 eV⁻¹, χ = -0.0843 eV⁻¹, U = 3.339 eV
Au (atom 57 and its equivalents): n₀ = 8.8514, χ₀ = -0.1174 eV⁻¹, χ = -0.0843 eV⁻¹, U = 3.340 eV
Au (atom 58 and its equivalents): n₀ = 8.8641, χ₀ = -0.1169 eV⁻¹, χ = -0.0839 eV⁻¹, U = 3.368 eV
Au (atom 59 and its equivalents): n₀ = 8.8503, χ₀ = -0.1167 eV⁻¹, χ = -0.0838 eV⁻¹, U = 3.367 eV

U by element, polymorph S3. The U used comes from the state before the last search, as the mean over that element's sites, and the last column is how far it moves when recalculated in that search's lowest state
element  U used (eV)  from             change (eV)
Au       3.36         linear response  no usable value

Occupation-matrix control in r²SCAN+U, polymorph S3, Au with 8 electrons: 12 of 12 starts converged, and the lowest 12 end within 1 meV an ion of each other
above lowest (eV an ion)  gap (eV)  moments (μB)
0.0000                    2.10      Au |m| 0.00 to 0.00

Our DFT code, U-ramping in r²SCAN+U, polymorph S3 (some columns)
ramp step   1: up U = 0.0000 eV  F+E_penalty+E_count = -184624.34962554 eV  (n_scf = 20, accepted)
ramp step   2: up U = 0.2500 eV  F+E_penalty+E_count = -184623.86166144 eV  (n_scf = 9, accepted)
ramp step   3: up U = 0.5000 eV  F+E_penalty+E_count = -184623.37567022 eV  (n_scf = 9, accepted)
ramp step   4: up U = 1.0000 eV  F+E_penalty+E_count = -184622.40943387 eV  (n_scf = 9, accepted)
ramp step   5: up U = 1.5000 eV  F+E_penalty+E_count = -184621.45057876 eV  (n_scf = 9, accepted)
ramp step   6: up U = 2.2500 eV  F+E_penalty+E_count = -184620.02542698 eV  (n_scf = 10, accepted)
ramp step   7: up U = 3.0000 eV  F+E_penalty+E_count = -184618.61510668 eV  (n_scf = 9, accepted)
ramp step   8: up U = 3.3600 eV  F+E_penalty+E_count = -184617.94313003 eV  (n_scf = 9, accepted)

The routes to the ground state at that U, polymorph S3. Each is named for its start, which the run is free to leave. The fillings tried have the nominal charge's count of electrons, or one within an electron of it. Where none of them beat the state that the search began with, an element's lowest filling is that state's
route                          E (eV)         gap (eV)  moments (μB)
lowest of all                  -184617.94313  2.104     Au +0.00,+0.00,+0.00,+0.00,+0.00,+0.00
each element's lowest filling  -184617.94312  2.104     Au +0.00,+0.00,+0.00,+0.00,+0.00,+0.00
Our code's search              -184617.94313  2.103     Au +0.00,+0.00,+0.00,+0.00,+0.00,+0.00
U-ramping                      -184617.94313  2.104     Au -0.00,-0.00,-0.00,-0.00,-0.00,-0.00

Starting structure, polymorph S4, as r²SCAN+rVV10 relaxed it
atoms  volume (Å³ an atom)
60     16.241

Our DFT code, linear response in r²SCAN+U, polymorph S4, in a first state, with U in = Au 4.0 eV, cell repeated 1×1×1
Crystal: 60 atoms, lattice volume = 974.478 Å³
Au (atom 54 and its equivalents): n₀ = 8.8572, χ₀ = -0.1169 eV⁻¹, χ = -0.0839 eV⁻¹, U = 3.365 eV
Au (atom 55 and its equivalents): n₀ = 8.8572, χ₀ = -0.1169 eV⁻¹, χ = -0.0839 eV⁻¹, U = 3.365 eV
Au (atom 56 and its equivalents): n₀ = 8.8564, χ₀ = -0.1176 eV⁻¹, χ = -0.0840 eV⁻¹, U = 3.394 eV
Au (atom 57 and its equivalents): n₀ = 8.8562, χ₀ = -0.1175 eV⁻¹, χ = -0.0840 eV⁻¹, U = 3.393 eV
Au (atom 58 and its equivalents): n₀ = 8.8640, χ₀ = -0.1171 eV⁻¹, χ = -0.0839 eV⁻¹, U = 3.370 eV
Au (atom 59 and its equivalents): n₀ = 8.8498, χ₀ = -0.1167 eV⁻¹, χ = -0.0838 eV⁻¹, U = 3.366 eV

U by element, polymorph S4. The U used comes from the state before the last search, as the mean over that element's sites, and the last column is how far it moves when recalculated in that search's lowest state
element  U used (eV)  from             change (eV)
Au       3.38         linear response  no usable value

Occupation-matrix control in r²SCAN+U, polymorph S4, Au with 8 electrons: 12 of 12 starts converged, and the lowest 12 end within 1 meV an ion of each other
above lowest (eV an ion)  gap (eV)  moments (μB)
0.0000                    2.20      Au |m| 0.00 to 0.00

Our DFT code, U-ramping in r²SCAN+U, polymorph S4 (some columns)
ramp step   1: up U = 0.0000 eV  F+E_penalty+E_count = -184624.36316558 eV  (n_scf = 20, accepted)
ramp step   2: up U = 0.2500 eV  F+E_penalty+E_count = -184623.87608005 eV  (n_scf = 9, accepted)
ramp step   3: up U = 0.5000 eV  F+E_penalty+E_count = -184623.39095939 eV  (n_scf = 9, accepted)
ramp step   4: up U = 1.0000 eV  F+E_penalty+E_count = -184622.42643848 eV  (n_scf = 9, accepted)
ramp step   5: up U = 1.5000 eV  F+E_penalty+E_count = -184621.46926230 eV  (n_scf = 9, accepted)
ramp step   6: up U = 2.2500 eV  F+E_penalty+E_count = -184620.04655617 eV  (n_scf = 10, accepted)
ramp step   7: up U = 3.0000 eV  F+E_penalty+E_count = -184618.63859054 eV  (n_scf = 9, accepted)
ramp step   8: up U = 3.3800 eV  F+E_penalty+E_count = -184617.93053089 eV  (n_scf = 9, accepted)

The routes to the ground state at that U, polymorph S4. Each is named for its start, which the run is free to leave. The fillings tried have the nominal charge's count of electrons, or one within an electron of it. Where none of them beat the state that the search began with, an element's lowest filling is that state's
route                          E (eV)         gap (eV)  moments (μB)
lowest of all                  -184617.93053  2.2       Au +0.00,-0.00,-0.00,+0.00,-0.00,+0.00
each element's lowest filling  -184617.93052  2.201     Au +0.00,+0.00,+0.00,+0.00,+0.00,+0.00
Our code's search              -184617.93053  2.2       Au +0.00,+0.00,+0.00,+0.00,+0.00,+0.00
U-ramping                      -184617.93053  2.2       Au +0.00,-0.00,-0.00,+0.00,-0.00,+0.00

Starting structure, polymorph S6, as r²SCAN+rVV10 relaxed it
atoms  volume (Å³ an atom)
20     16.293

Our DFT code, linear response in r²SCAN+U, polymorph S6, in a first state, with U in = Au 4.0 eV, cell repeated 2×1×1
Crystal: 40 atoms, lattice volume = 651.717 Å³
Au (atom 18 and its equivalents): n₀ = 8.8567, χ₀ = -0.1182 eV⁻¹, χ = -0.0846 eV⁻¹, U = 3.365 eV

U by element, polymorph S6. The U used comes from the state before the last search, as the mean over that element's sites, and the last column is how far it moves when recalculated in that search's lowest state
element  U used (eV)  from             change (eV)
Au       3.37         linear response  no usable value

Occupation-matrix control in r²SCAN+U, polymorph S6, Au with 8 electrons: 12 of 12 starts converged, and the lowest 12 end within 1 meV an ion of each other
above lowest (eV an ion)  gap (eV)  moments (μB)
0.0000                    2.52      Au +0.00,+0.00

Our DFT code, U-ramping in r²SCAN+U, polymorph S6 (some columns)
ramp step   1: up U = 0.0000 eV  F+E_penalty+E_count = -61541.42608877 eV  (n_scf = 20, accepted)
ramp step   2: up U = 0.2500 eV  F+E_penalty+E_count = -61541.26333820 eV  (n_scf = 8, accepted)
ramp step   3: up U = 0.5000 eV  F+E_penalty+E_count = -61541.10126347 eV  (n_scf = 8, accepted)
ramp step   4: up U = 1.0000 eV  F+E_penalty+E_count = -61540.77907874 eV  (n_scf = 9, accepted)
ramp step   5: up U = 1.5000 eV  F+E_penalty+E_count = -61540.45941226 eV  (n_scf = 9, accepted)
ramp step   6: up U = 2.2500 eV  F+E_penalty+E_count = -61539.98437971 eV  (n_scf = 9, accepted)
ramp step   7: up U = 3.0000 eV  F+E_penalty+E_count = -61539.51437818 eV  (n_scf = 9, accepted)
ramp step   8: up U = 3.3700 eV  F+E_penalty+E_count = -61539.28425670 eV  (n_scf = 8, accepted)

The routes to the ground state at that U, polymorph S6. Each is named for its start, which the run is free to leave. The fillings tried have the nominal charge's count of electrons, or one within an electron of it. Where none of them beat the state that the search began with, an element's lowest filling is that state's
route                          E (eV)        gap (eV)  moments (μB)
lowest of all                  -61539.28426  2.524     Au -0.00,-0.00
each element's lowest filling  -61539.28426  2.524     Au +0.00,+0.00
Our code's search              -61539.28426  2.524     Au +0.00,+0.00
U-ramping                      -61539.28426  2.524     Au -0.00,-0.00

Starting structure, polymorph S7, as r²SCAN+rVV10 relaxed it
atoms  volume (Å³ an atom)
40     16.377

Our DFT code, linear response in r²SCAN+U, polymorph S7, in a first state, with U in = Au 4.0 eV, cell repeated 1×1×1
Crystal: 40 atoms, lattice volume = 655.065 Å³
Au (atom 36 and its equivalents): n₀ = 8.8482, χ₀ = -0.1164 eV⁻¹, χ = -0.0837 eV⁻¹, U = 3.352 eV
Au (atom 37 and its equivalents): n₀ = 8.8528, χ₀ = -0.1178 eV⁻¹, χ = -0.0844 eV⁻¹, U = 3.362 eV
Au (atom 38 and its equivalents): n₀ = 8.8556, χ₀ = -0.1187 eV⁻¹, χ = -0.0846 eV⁻¹, U = 3.396 eV
Au (atom 39 and its equivalents): n₀ = 8.8540, χ₀ = -0.1174 eV⁻¹, χ = -0.0843 eV⁻¹, U = 3.349 eV

U by element, polymorph S7. The U used comes from the state before the last search, as the mean over that element's sites, and the last column is how far it moves when recalculated in that search's lowest state
element  U used (eV)  from             change (eV)
Au       3.36         linear response  no usable value

Occupation-matrix control in r²SCAN+U, polymorph S7, Au with 8 electrons: 12 of 12 starts converged, and the lowest 12 end within 1 meV an ion of each other
above lowest (eV an ion)  gap (eV)  moments (μB)
0.0000                    2.72      Au |m| 0.00 to 0.00

Our DFT code, U-ramping in r²SCAN+U, polymorph S7 (some columns)
ramp step   1: up U = 0.0000 eV  F+E_penalty+E_count = -123082.81439695 eV  (n_scf = 21, accepted)
ramp step   2: up U = 0.2500 eV  F+E_penalty+E_count = -123082.48975276 eV  (n_scf = 8, accepted)
ramp step   3: up U = 0.5000 eV  F+E_penalty+E_count = -123082.16645418 eV  (n_scf = 8, accepted)
ramp step   4: up U = 1.0000 eV  F+E_penalty+E_count = -123081.52376578 eV  (n_scf = 9, accepted)
ramp step   5: up U = 1.5000 eV  F+E_penalty+E_count = -123080.88608298 eV  (n_scf = 9, accepted)
ramp step   6: up U = 2.2500 eV  F+E_penalty+E_count = -123079.93842867 eV  (n_scf = 9, accepted)
ramp step   7: up U = 3.0000 eV  F+E_penalty+E_count = -123079.00075310 eV  (n_scf = 9, accepted)
ramp step   8: up U = 3.3600 eV  F+E_penalty+E_count = -123078.55400625 eV  (n_scf = 8, accepted)

The routes to the ground state at that U, polymorph S7. Each is named for its start, which the run is free to leave. The fillings tried have the nominal charge's count of electrons, or one within an electron of it. Where none of them beat the state that the search began with, an element's lowest filling is that state's
route                          E (eV)         gap (eV)  moments (μB)
lowest of all                  -123078.55401  2.718     Au -0.00,-0.00,-0.00,-0.00
each element's lowest filling  -123078.554    2.717     Au +0.00,+0.00,+0.00,+0.00
Our code's search              -123078.55401  2.718     Au +0.00,+0.00,+0.00,+0.00
U-ramping                      -123078.55401  2.718     Au -0.00,-0.00,-0.00,-0.00

Starting structure, polymorph S8, as r²SCAN+rVV10 relaxed it
atoms  volume (Å³ an atom)
60     16.336

Our DFT code, linear response in r²SCAN+U, polymorph S8, in a first state, with U in = Au 4.0 eV, cell repeated 1×1×1
Crystal: 60 atoms, lattice volume = 980.156 Å³
Au (atom 54 and its equivalents): n₀ = 8.8576, χ₀ = -0.1187 eV⁻¹, χ = -0.0847 eV⁻¹, U = 3.383 eV
Au (atom 55 and its equivalents): n₀ = 8.8557, χ₀ = -0.1175 eV⁻¹, χ = -0.0842 eV⁻¹, U = 3.357 eV
Au (atom 57 and its equivalents): n₀ = 8.8534, χ₀ = -0.1176 eV⁻¹, χ = -0.0843 eV⁻¹, U = 3.359 eV
Au (atom 58 and its equivalents): n₀ = 8.8517, χ₀ = -0.1169 eV⁻¹, χ = -0.0840 eV⁻¹, U = 3.346 eV

U by element, polymorph S8. The U used comes from the state before the last search, as the mean over that element's sites, and the last column is how far it moves when recalculated in that search's lowest state
element  U used (eV)  from             change (eV)
Au       3.36         linear response  no usable value

Occupation-matrix control in r²SCAN+U, polymorph S8, Au with 8 electrons: 12 of 12 starts converged, and the lowest 12 end within 1 meV an ion of each other
above lowest (eV an ion)  gap (eV)  moments (μB)
0.0000                    2.59      Au |m| 0.00 to 0.00

Our DFT code, U-ramping in r²SCAN+U, polymorph S8 (some columns)
ramp step   1: up U = 0.0000 eV  F+E_penalty+E_count = -184624.22498669 eV  (n_scf = 21, accepted)
ramp step   2: up U = 0.2500 eV  F+E_penalty+E_count = -184623.73775671 eV  (n_scf = 8, accepted)
ramp step   3: up U = 0.5000 eV  F+E_penalty+E_count = -184623.25254326 eV  (n_scf = 8, accepted)
ramp step   4: up U = 1.0000 eV  F+E_penalty+E_count = -184622.28797607 eV  (n_scf = 9, accepted)
ramp step   5: up U = 1.5000 eV  F+E_penalty+E_count = -184621.33091593 eV  (n_scf = 9, accepted)
ramp step   6: up U = 2.2500 eV  F+E_penalty+E_count = -184619.90863466 eV  (n_scf = 9, accepted)
ramp step   7: up U = 3.0000 eV  F+E_penalty+E_count = -184618.50133338 eV  (n_scf = 9, accepted)
ramp step   8: up U = 3.3600 eV  F+E_penalty+E_count = -184617.83084082 eV  (n_scf = 9, accepted)

The routes to the ground state at that U, polymorph S8. Each is named for its start, which the run is free to leave. The fillings tried have the nominal charge's count of electrons, or one within an electron of it. Where none of them beat the state that the search began with, an element's lowest filling is that state's
route                          E (eV)         gap (eV)  moments (μB)
lowest of all                  -184617.83084  2.591     Au -0.00,-0.00,-0.00,-0.00,-0.00,-0.00
each element's lowest filling  -184617.83082  2.587     Au +0.00,+0.00,+0.00,+0.00,+0.00,+0.00
Our code's search              -184617.83084  2.591     Au +0.00,+0.00,+0.00,+0.00,+0.00,+0.00
U-ramping                      -184617.83084  2.591     Au -0.00,-0.00,-0.00,-0.00,-0.00,-0.00
